# Phonons of VCl3 in DFT: MnVFeCl8

Calculated with VASP (r²SCAN+rVV10) and phonopy.

## The displacements

| Run | Atom | Displacement (Å) | Energy above the undisplaced cell (meV) | Restoring force over displacement (eV/Å²) | Electronic steps |
| --- | --- | --- | --- | --- | --- |
| 1 | Cl 1 | −0.0167 −0.0032 −0.0106 | 1.55 | 7.324 | 35 |
| 2 | Cl 1 | −0.0111 0.0128 0.0106 | 1.44 | 7.434 | 36 |
| 3 | Cl 1 | 0.0056 0.0160 −0.0106 | 0.55 | 2.598 | 33 |
| 4 | V 43 | −0.0167 −0.0032 −0.0106 | 2.20 | 10.876 | 35 |
| 5 | Cl 1 | 0.0167 0.0032 0.0106 | 1.50 | 7.786 | 35 |
| 6 | Cl 1 | 0.0111 −0.0128 −0.0106 | 1.49 | 7.009 | 30 |
| 7 | Cl 1 | −0.0056 −0.0160 0.0106 | 0.54 | 2.628 | 30 |
| 8 | V 43 | 0.0167 0.0032 0.0106 | 2.21 | 11.071 | 33 |

## The run that the report quotes

```
DAV:  27    -0.556522826783E+03   -0.30776E-04   -0.37236E-04 17976   0.117E-01    0.303E-02
DAV:  28    -0.556522849920E+03   -0.23138E-04   -0.75647E-05 16592   0.497E-02    0.254E-02
DAV:  29    -0.556522855327E+03   -0.54067E-05   -0.94414E-06  8296   0.322E-02    0.200E-02
DAV:  30    -0.556522853054E+03    0.22728E-05   -0.43878E-05 11120   0.430E-02    0.129E-02
DAV:  31    -0.556522859811E+03   -0.67567E-05   -0.25619E-05 10032   0.396E-02    0.103E-02
DAV:  32    -0.556522862428E+03   -0.26171E-05   -0.19034E-05 10384   0.203E-02    0.993E-03
DAV:  33    -0.556522862502E+03   -0.73887E-07   -0.30901E-06  7520   0.146E-02
   1 F= -.55652286E+03 E0= -.55652286E+03  d E =-.154461E-26  mag=    28.0000
```

```
  FREE ENERGIE OF THE ION-ELECTRON SYSTEM (eV)
  ---------------------------------------------------
  free  energy   TOTEN  =      -556.52286250 eV

  energy  without entropy=     -556.52286250  energy(sigma->0) =     -556.52286250
 POSITION                                       TOTAL-FORCE (eV/Angst)
 -----------------------------------------------------------------------------------
     -1.96288      7.00186     -1.34563         0.053334      0.022808      0.063380
     -4.96446     12.20076     -1.34563         0.001657      0.001437      0.002951
     -4.96446      1.80296     -1.34563         0.001102      0.001013      0.003169
     -7.96605     10.46780     -7.07655         0.000094      0.001542      0.003311
    -13.96922      7.00186     -1.34563         0.001398     -0.000602      0.002383
     -7.96605      7.00186     -1.34563        -0.001191      0.001257      0.002564
     -4.96446      5.26889     -7.07655        -0.000074     -0.002383      0.002871
     -1.95954      3.39787     -1.34563         0.002239     -0.003446      0.004127
     -4.96113      8.59677     -1.34563        -0.008921     -0.004153      0.004308
     -1.95954      6.86380     -7.07655         0.000191     -0.000532      0.002874
     -7.96271      6.86380     -7.07655         0.025631      0.004844     -0.000145
     -1.95954     13.79567     -1.34563        -0.000385      0.000148      0.002122
     -7.96271      3.39787     -1.34563         0.001142     -0.001067      0.002503
    -10.96430      8.59677     -1.34563         0.000647     -0.001829      0.003785
     -3.92241      3.46786     -4.38530         0.001076      0.000520     -0.001360
     -6.92400      8.66677     -4.38530         0.002708     -0.003717     -0.002728
     -9.92558     13.86567     -4.38530         0.000518      0.000393     -0.003482
     -0.92082      8.66677     -4.38530         0.002187      0.001152     -0.003367
     -6.92400      5.20083      1.34563         0.001668     -0.001057     -0.002907
     -9.92558      3.46786     -4.38530         0.019143     -0.001189     -0.010479
     -3.92241     10.39973      1.34563        -0.001185      0.003666     -0.000398
     -1.04205      5.26697     -4.38530        -0.002058      0.001506     -0.004888
     -4.04364     10.46587     -4.38530        -0.002386      0.000015     -0.003233
    -10.04681      6.99994      1.34563        -0.001534      0.000137     -0.003375
    -10.04681      0.06807     -4.38530        -0.000924     -0.000611     -0.002107
     -4.04364      6.99994      1.34563         0.000701      0.006485     -0.001465
     -7.04522      5.26697     -4.38530         0.062472     -0.011465      0.061584
    -10.04681     10.46587     -4.38530         0.000157      0.002509     -0.003643
     -7.04189      8.59485      1.34563        -0.002450     -0.001917     -0.002544
     -4.04030      6.86188     -4.38530        -0.009161      0.000131     -0.005499
     -7.04189     12.06078     -4.38530         0.000642     -0.002137     -0.003522
      1.96288      6.86188     -4.38530        -0.001715      0.000760     -0.002703
     -4.04030      3.39594      1.34563        -0.001565     -0.001096     -0.003371
     -7.04189      1.66298     -4.38530         0.000989      0.000433     -0.001320
    -10.04347      6.86188     -4.38530         0.024658      0.007857      0.008356
     -8.08394      3.46401     -7.07655         0.008043      0.013913      0.009106
     -2.08076     10.39588     -1.34563         0.000910      0.003851      0.004897
     -2.08076     -0.00193     -1.34563         0.000156     -0.000933      0.002074
     -5.08235      8.66291     -7.07655        -0.004946     -0.002572      0.005555
    -11.08552      5.19697     -1.34563        -0.001529     -0.000864      0.002933
     -5.08235      5.19697     -1.34563        -0.000507     -0.001613      0.003633
     -8.08394     10.39588     -1.34563        -0.001601      0.001619      0.003708
     -8.98811      5.20210     -5.72081        -0.195074     -0.039874     -0.097576
     -3.00159     12.13077     -0.00049        -0.000661     -0.005485      0.000553
     -3.00159      1.73296     -0.00049         0.000701      0.000111      0.002665
     -6.00317     10.39780     -5.73141         0.001101      0.006797      0.001765
    -12.00635      6.93187     -0.00049        -0.001836     -0.001887      0.000318
     -6.00317      6.93187     -0.00049         0.003476      0.006545      0.002182
     -3.00159      5.19890     -5.73141         0.006967     -0.002871      0.000909
     -9.00476      8.66484      0.00049        -0.001351     -0.001907     -0.001466
     -6.00317      6.93187     -5.73044         0.015942      0.031803     -0.021670
     -9.00476     12.13078     -5.73044        -0.001921     -0.001742     -0.003500
      0.00000      6.93187     -5.73044         0.002980      0.001968     -0.000054
     -6.00317      3.46594      0.00049         0.001962      0.002870      0.000381
     -9.00476      1.73297     -5.73044        -0.011558      0.004204      0.002598
     -3.00159      8.66484      0.00049         0.007944     -0.035347     -0.026770
 -----------------------------------------------------------------------------------
    total drift:                                0.000168      0.000486      0.001188
```

## Frequencies at the wave vectors that the supercell holds, in THz

(0.429, 0.143, −0.286): 1.72 1.84 2.66 2.91 3.27 3.45 3.53 4.08 4.44 4.85 5.14 5.24 5.33 6.40 7.05 7.76 7.78 8.51 8.62 8.65 9.19 9.98 10.37 10.72

Further known sources of error: the phonons' missing dipole–dipole term.
